# Thermal conductivity of the lattice: KRb3Ca6Au2F18, polymorph S5

The nominal charges in KRb3Ca6Au2F18 are K +1, Rb +1, Ca +2, Au +1 and F -1.

Thermal conductivity of the lattice of polymorph S5, from three-phonon and isotope scattering in the learned potential (phono3py, relaxation times, with the terms between branches)
| T (K) | Mean over directions (W/(m K)) | Share from coherence between branches |
| --- | --- | --- |
| 100 | 0.916 | 32% |
| 200 | 0.855 | 60% |
| 300 | 0.829 | 71% |
| 600 | 0.767 | 84% |
| 900 | 0.724 | 89% |

At 300 K, in W/(m K)
| Mean | Error bar | Along a | Along b | Along c | Mean with 30 nm grains |
| --- | --- | --- | --- | --- | --- |
| 0.83 | ±0.07 | 0.538 | 1.24 | 0.707 | 0.794 |

Sources of the error bar of S5, added in quadrature
| Source | Arithmetic | Change (W/(m K)) |
| --- | --- | --- |
| Mesh, carried on to an endless one | (0.829 − 0.790)/(∛(99/27) − 1) | 0.072 |
| Range of the constants | 0.791 − 0.790 | 0.001 |

Diffusivity κ/C and effusivity √(κC) of S5, from the mean conductivity and the harmonic heat capacity
| T (K) | κ (W/(m K)) | C (MJ/(m³ K)) | Diffusivity (mm²/s) | Effusivity (W √s/(m² K)) |
| --- | --- | --- | --- | --- |
| 100 | 0.916 | 1.27 | 0.723 | 1080 |
| 300 | 0.829 | 2.26 | 0.367 | 1370 |
| 600 | 0.767 | 2.46 | 0.312 | 1370 |

The modes of S5 at 300 K, with medians weighted by the heat carried as particles
| Median frequency (THz) | Speed (km/s) | Lifetime (ps) | Mean free path (nm) |
| --- | --- | --- | --- |
| 2.5 | 1.03 | 0.98 | 0.91 |

Anharmonicity of S5
| T (K) | Width ÷ frequency, capped at 100%, mean by heat capacity | Heat capacity in overdamped modes | Anharmonic share of the rms force |
| --- | --- | --- | --- |
| 100 | 2.2% | 0.0% | 23% |
| 300 | 6.3% | 0.0% | 36% |
| 600 | 12.4% | 0.1% | 47% |

Limits and warnings
The bar is the mean's alone, and covers the mesh and the range of the third-order constants, but those constants weren't tested against DFT for S5. It doesn't cover the harmonic supercell's size, four-phonon scattering, the shift of frequencies with temperature or defects, which may matter more.
In S5 47% of the rms force at 600 K isn't harmonic, so its values at that temperature and above are rough.
For K in S5 40% of the rms force isn't harmonic at 300 K, so that element's motion is rough from there.
No separate long-range electric term is added to the phonons, so the splitting of longitudinal from transverse optical modes is missing at Γ and rough near it.
The values are for a perfect crystal, and assume that the phase survives at each temperature.

Wall time and hardware
The test of anharmonicity, the third-order constants and phono3py's three runs, in the learned potential, for S5 (60 atoms in the cell): 2,144 s on one H100 and 20 CPU cores, both shared with up to five other calculations.


